# HSE06 under pressure for TlF3: Yb5Tl3F24

Its self-consistent runs, the preliminary ones and those for corrections included. Energies and band edges depend on the cutoff and k-points, and different programs and functionals share no zero. A gap that is reported also takes in k-points off these meshes
| Program | Functional | Cutoff (eV) | Cell | Å³/atom | k-points | Energy (eV) | Band edges on its mesh (eV) | Pressure (GPa) | Largest force (eV/Å) |
| --- | --- | --- | --- | --- | --- | --- | --- | --- | --- |
| Our DFT code | r2scan+rvv10 | 500 | Tl4F12 | 12.265 | 45 | −55531.97032 | 4.2619 6.2121 | −0.356 | 0.0003 |
| Our DFT code | r2scan+rvv10 | 500 | Tl4F12 | 12.388 | 45 | −55531.95758 | 4.1097 6.0560 | −1.172 | 0.0001 |
| Our DFT code | r2scan+rvv10 | 500 | Tl4F12 | 12.388 | 45 | −55531.95481 | 4.1332 6.0060 | −1.473 | 0.0004 |
| Our DFT code | r2scan+rvv10 | 500 | Tl4F12 | 12.388 | 45 | −55531.96120 | 4.1238 6.0567 | −1.058 | 0.0006 |
| Our DFT code | r2scan+rvv10 | 500 | Tl4F12 | 12.022 | 45 | −55531.96046 | 4.5552 6.5165 | 1.175 | 0.0017 |
| Our DFT code | r2scan+rvv10 | 500 | Tl4F12 | 12.513 | 45 | −55531.94553 | 3.9743 5.9168 | −1.687 | 0.0022 |
| Our DFT code | r2scan+rvv10 | 500 | Tl4F12 | 12.022 | 45 | −55531.96050 | 4.5550 6.5143 | 1.151 | 0.0018 |
| Our DFT code | r2scan+rvv10 | 500 | Tl4F12 | 12.513 | 45 | −55531.94556 | 3.9747 5.9187 | −1.663 | 0.0018 |
| Our DFT code | hse06 | 500 | Tl4F12 | 12.265 | 16 | −55482.57883 | 3.2022 6.5042 |  |  |
| Our DFT code | r2scan+rvv10 | 500 | Tl4F12 | 12.022 | 16 | −55531.96011 | 4.5567 6.5143 |  |  |
| Our DFT code | r2scan+rvv10 | 500 | Tl4F12 | 12.265 | 16 | −55531.96991 | 4.2634 6.2121 |  |  |
| Our DFT code | r2scan+rvv10 | 500 | Tl4F12 | 12.513 | 16 | −55531.94527 | 3.9761 5.9187 |  |  |
| Our DFT code | hse06 | 500 | Tl4F12 | 12.022 | 16 | −55482.49115 | 3.4904 6.8182 |  |  |
| Our DFT code | hse06 | 500 | Tl4F12 | 12.265 | 16 | −55482.58617 | 3.2005 6.5137 |  |  |
| Our DFT code | hse06 | 500 | Tl4F12 | 12.513 | 16 | −55482.64892 | 2.9176 6.2185 |  |  |
